# A pull to the peak of the stress for S2: Zr5Po4F12

Its self-consistent runs. A gap that is reported also takes in k-points off these meshes. More runs aren't shown, and the results use them
| Program | Functional | Cutoff (eV) | Cell | Å³/atom | k-points | Energy (eV) | Band edges on its mesh (eV) | Pressure (GPa) | Largest force (eV/Å) |
| --- | --- | --- | --- | --- | --- | --- | --- | --- | --- |
| Our DFT code | r2scan+rvv10 | 500 | Zr10Po8F24 | 19.804 | 22 | −196633.39447 | 8.5273 9.1687 | −0.459 | 0.0011 |
| Our DFT code | r2scan+rvv10 | 500 | Zr10Po8F24 | 20.002 | 22 | −196633.38394 | 8.3957 9.0306 | −0.792 | 0.0019 |
| Our DFT code | r2scan+rvv10 | 500 | Zr10Po8F24 | 20.002 | 22 | −196633.37634 | 8.4164 9.0285 | −0.914 | 0.0021 |
| Our DFT code | r2scan+rvv10 | 500 | Zr10Po8F24 | 19.803 | 22 | −196633.38761 | 8.5237 9.1679 | −0.454 | 0.0009 |
| Our DFT code | r2scan+rvv10 | 500 | Zr10Po8F24 | 19.803 | 22 | −196633.38307 | 8.5298 9.1707 | −0.451 | 0.0014 |
| Our DFT code | r2scan+rvv10 | 500 | Zr10Po8F24 | 19.803 | 22 | −196633.38799 | 8.5287 9.1699 | −0.457 | 0.0013 |
| Our DFT code | r2scan+rvv10 | 500 | Zr10Po8F24 | 19.863 | 22 | −196633.39497 | 8.4900 9.1272 | −0.572 | 0.0014 |
| Our DFT code | r2scan+rvv10 | 500 | Zr10Po8F24 | 20.291 | 22 | −196632.76632 | 8.1165 8.8946 | −2.081 | 0.0015 |
| Our DFT code | r2scan+rvv10 | 500 | Zr10Po8F24 | 20.849 | 22 | −196631.26586 | 7.9145 8.5785 | −2.645 | 0.0059 |
| Our DFT code | r2scan+rvv10 | 500 | Zr10Po8F24 | 20.883 | 22 | −196631.27857 | 7.8708 8.5712 | −2.638 | 0.0104 |
| Our DFT code | r2scan+rvv10 | 500 | Zr10Po8F24 | 20.909 | 22 | −196631.28146 | 7.8484 8.5591 | −2.640 | 0.0085 |
| Our DFT code | r2scan+rvv10 | 500 | Zr10Po8F24 | 20.912 | 22 | −196631.28219 | 7.8454 8.5574 | −2.641 | 0.0101 |
| Our DFT code | r2scan+rvv10 | 500 | Zr10Po8F24 | 21.517 | 22 | −196630.16862 | 7.6579 8.2619 | −1.670 | 0.0695 |
| Our DFT code | r2scan+rvv10 | 500 | Zr10Po8F24 | 21.517 | 22 | −196630.18248 | 7.6509 8.2765 | −1.556 | 0.0113 |
| Our DFT code | r2scan+rvv10 | 500 | Zr10Po8F24 | 21.380 | 22 | −196630.46756 | 7.6567 8.3329 | −1.392 | 0.0090 |
| Our DFT code | r2scan+rvv10 | 500 | Zr10Po8F24 | 21.112 | 22 | −196630.54459 | 7.7937 8.5130 | −0.855 | 0.0077 |
| Our DFT code | r2scan+rvv10 | 500 | Zr10Po8F24 | 21.026 | 22 | −196630.56358 | 7.8827 8.5683 | −0.723 | 0.0051 |
| Our DFT code | r2scan+rvv10 | 500 | Zr10Po8F24 | 20.709 | 22 | −196630.71202 | 8.2398 8.8014 | −0.803 | 0.0102 |
| Our DFT code | r2scan+rvv10 | 500 | Zr10Po8F24 | 20.699 | 22 | −196630.73423 | 8.2350 8.7966 | −0.794 | 0.0082 |
| Our DFT code | r2scan+rvv10 | 500 | Zr10Po8F24 | 20.685 | 22 | −196630.73803 | 8.2276 8.7855 | −0.770 | 0.0099 |
| Our DFT code | r2scan+rvv10 | 500 | Zr10Po8F24 | 20.575 | 22 | −196630.73895 | 8.3283 8.8720 | −0.598 | 0.0070 |
| Our DFT code | r2scan+rvv10 | 500 | Zr10Po8F24 | 20.634 | 22 | −196630.73977 | 8.2799 8.8281 | −0.709 | 0.0100 |
| Our DFT code | r2scan+rvv10 | 500 | Zr10Po8F24 | 20.620 | 22 | −196630.73958 | 8.2921 8.8367 | −0.684 | 0.0101 |
| Our DFT code | r2scan+rvv10 | 500 | Zr10Po8F24 | 20.604 | 22 | −196632.06567 | 7.9804 8.7301 | −2.471 | 0.0090 |
| Our DFT code | r2scan+rvv10 | 500 | Zr10Po8F24 | 20.608 | 22 | −196632.06684 | 7.9806 8.7291 | −2.473 | 0.0058 |
| Our DFT code | r2scan+rvv10 | 500 | Zr10Po8F24 | 21.217 | 22 | −196630.52150 | 7.7488 8.4049 | −2.420 | 0.0092 |
| Our DFT code | r2scan+rvv10 | 500 | Zr10Po8F24 | 21.241 | 22 | −196630.56980 | 7.7236 8.3851 | −2.439 | 0.0060 |
| Our DFT code | r2scan+rvv10 | 500 | Zr10Po8F24 | 21.226 | 22 | −196630.57411 | 7.7266 8.3992 | −2.378 | 0.0049 |
| Our DFT code | r2scan+rvv10 | 500 | Zr10Po8F24 | 20.761 | 22 | −196631.67965 | 7.9127 8.6461 | −2.571 | 0.0084 |
| Our DFT code | r2scan+rvv10 | 500 | Zr10Po8F24 | 21.072 | 22 | −196630.91517 | 7.7831 8.4677 | −2.403 | 0.0097 |
| Our DFT code | r2scan+rvv10 | 500 | Zr10Po8F24 | 21.080 | 22 | −196630.92807 | 7.7808 8.4651 | −2.377 | 0.0023 |
| Our DFT code | r2scan+rvv10 | 500 | Zr10Po8F24 | 21.077 | 22 | −196630.93022 | 7.7782 8.4693 | −2.354 | 0.0058 |
